# A search under pressure: CaNi5Sn3

DFT here is VASP in r²SCAN+rVV10.

S1 at 5 GPa, as DFT relaxed it:
P-62m; a 8.862, b 8.862, c 4.136, α 90.0, β 90.0, γ 120.0
Ca 2c 0.667 0.333 0.000
Ni 6k 0.165 0.826 0.500
Ni 3f 0.329 0.329 0.000
Ni 1b 0.000 0.000 0.500
Sn 3f 0.000 0.208 0.000
Sn 3g 0.502 0.502 0.500
Ca has 20 neighbours at 2.97–4.14 Å; Ni has 10 to 12 neighbours at 2.49–3.26 Å; Sn has 8 or 10 neighbours at 2.49–3.29 Å.

VASP's OSZICAR for S1 at 5 GPa, and the stress from its OUTCAR, to which the script adds a correction for the finite basis (the Pulay stress):
       N       E                     dE             d eps       ncg     rms          rms(c)
DAV:   1    -0.302048218343E+03   -0.30205E+03   -0.77367E+00 16224   0.101E+02    0.382E+01
DAV:   2    -0.374859562172E+03   -0.72811E+02   -0.53853E+02 13728   0.578E+02    0.540E+01
DAV:   3    -0.317399494900E+03    0.57460E+02   -0.15836E+02 13808   0.245E+02    0.258E+01
DAV:   4    -0.310115714969E+03    0.72838E+01   -0.19351E+01 15296   0.116E+02    0.230E+01
DAV:   5    -0.305985998213E+03    0.41297E+01   -0.44618E+00 15376   0.743E+01    0.199E+01
DAV:   6    -0.299762456601E+03    0.62235E+01   -0.61528E+00 16120   0.725E+01    0.114E+01
DAV:   7    -0.298427336838E+03    0.13351E+01   -0.27388E+00 16648   0.431E+01    0.607E+00
DAV:   8    -0.298258629371E+03    0.16871E+00   -0.83595E-01 16080   0.170E+01    0.386E+00
DAV:   9    -0.298166723381E+03    0.91906E-01   -0.26736E-01 16408   0.925E+00    0.212E+00
DAV:  10    -0.298348221584E+03   -0.18150E+00   -0.54865E-01 16200   0.259E+01    0.616E+00
DAV:  11    -0.298310613134E+03    0.37608E-01   -0.26198E-01 15984   0.613E+00    0.561E+00
DAV:  12    -0.298230361729E+03    0.80251E-01   -0.39066E-02 15824   0.316E+00    0.392E+00
DAV:  13    -0.298166364149E+03    0.63998E-01   -0.64352E-02 14864   0.624E+00    0.166E+00
DAV:  14    -0.298157841492E+03    0.85227E-02   -0.19354E-02 15272   0.258E+00    0.914E-01
DAV:  15    -0.298152079465E+03    0.57620E-02   -0.11894E-02 13976   0.260E+00    0.161E-01
DAV:  16    -0.298152743487E+03   -0.66402E-03   -0.63168E-03 14776   0.124E+00    0.185E-01
DAV:  17    -0.298152836151E+03   -0.92664E-04   -0.24142E-03 10904   0.130E+00    0.703E-02
DAV:  18    -0.298153003603E+03   -0.16745E-03   -0.87293E-04 11256   0.927E-01    0.200E-01
DAV:  19    -0.298152857715E+03    0.14589E-03   -0.29758E-04 11960   0.621E-01    0.816E-02
DAV:  20    -0.298152815244E+03    0.42472E-04   -0.14073E-04 12552   0.177E-01    0.445E-02
DAV:  21    -0.298152822451E+03   -0.72074E-05   -0.29575E-05  9344   0.149E-01    0.446E-02
DAV:  22    -0.298152810165E+03    0.12286E-04   -0.46265E-05  9352   0.111E-01    0.482E-02
DAV:  23    -0.298152819860E+03   -0.96949E-05   -0.52985E-05  9264   0.965E-02    0.512E-02
DAV:  24    -0.298152820724E+03   -0.86376E-06   -0.40361E-06  5440   0.513E-02
   1 F= -.29815282E+03 E0= -.29813194E+03  d E =-.417693E-01
  in kB      33.44786    33.44786    33.89786    -0.00000     0.00000     0.00000
  external pressure =       33.60 kB  Pullay stress =        0.00 kB

S31 at 5 GPa, as DFT relaxed it:
P21/m; a 6.978, b 4.152, c 9.280, α 90.0, β 90.8, γ 90.0
Ca 2e 0.379 0.750 0.752
Ni 2e 0.806 0.750 0.759
Ni 2e 0.934 0.250 0.445
Ni 2e 0.661 0.250 0.635
Ni 2e 0.939 0.250 0.053
Ni 2e 0.739 0.750 0.033
Sn 2e 0.372 0.750 0.096
Sn 2e 0.979 0.750 0.248
Sn 2e 0.692 0.750 0.493
Ca has 15 neighbours at 2.83–3.27 Å; Ni has 10 or 11 neighbours at 2.39–3.07 Å; Sn has 11 or 14 neighbours at 2.47–3.27 Å.

VASP's OSZICAR for S31 at 5 GPa, and the stress from its OUTCAR, to which the script adds a correction for the finite basis (the Pulay stress):
       N       E                     dE             d eps       ncg     rms          rms(c)
DAV:   1    -0.316324706998E+03   -0.31632E+03   -0.34234E+01 33968   0.323E+02    0.450E+01
DAV:   2    -0.424071729421E+03   -0.10775E+03   -0.45268E+02 25740   0.801E+02    0.102E+02
DAV:   3    -0.371683939758E+03    0.52388E+02   -0.31457E+02 31596   0.387E+02    0.749E+01
DAV:   4    -0.326963276750E+03    0.44721E+02   -0.92779E+01 31744   0.233E+02    0.461E+01
DAV:   5    -0.312445901990E+03    0.14517E+02   -0.26044E+01 33192   0.149E+02    0.310E+01
DAV:   6    -0.308724450171E+03    0.37215E+01   -0.80257E+00 34120   0.712E+01    0.274E+01
DAV:   7    -0.303677530059E+03    0.50469E+01   -0.42750E+00 33426   0.745E+01    0.241E+01
DAV:   8    -0.299114909379E+03    0.45626E+01   -0.56210E+00 35168   0.803E+01    0.133E+01
DAV:   9    -0.297445584678E+03    0.16693E+01   -0.35482E+00 35040   0.580E+01    0.449E+00
DAV:  10    -0.297532171687E+03   -0.86587E-01   -0.15377E+00 32344   0.255E+01    0.389E+00
DAV:  11    -0.297444756066E+03    0.87416E-01   -0.55555E-01 33776   0.193E+01    0.173E+00
DAV:  12    -0.297442029734E+03    0.27263E-02   -0.16453E-01 33376   0.849E+00    0.818E-01
DAV:  13    -0.297451685115E+03   -0.96554E-02   -0.11202E-01 34480   0.855E+00    0.999E-01
DAV:  14    -0.297448005680E+03    0.36794E-02   -0.52165E-02 29352   0.909E+00    0.466E-01
DAV:  15    -0.297447994501E+03    0.11179E-04   -0.11752E-02 31288   0.328E+00    0.253E-01
DAV:  16    -0.297448424477E+03   -0.42998E-03   -0.55531E-03 33872   0.257E+00    0.206E-01
DAV:  17    -0.297448193915E+03    0.23056E-03   -0.16201E-03 32104   0.103E+00    0.114E-01
DAV:  18    -0.297448117006E+03    0.76910E-04   -0.72267E-04 28688   0.816E-01    0.604E-02
DAV:  19    -0.297448131180E+03   -0.14174E-04   -0.32492E-04 27608   0.563E-01    0.286E-02
DAV:  20    -0.297448157263E+03   -0.26083E-04   -0.10001E-04 25600   0.281E-01    0.348E-02
DAV:  21    -0.297448142582E+03    0.14682E-04   -0.64922E-05 18584   0.316E-01    0.569E-03
DAV:  22    -0.297448149590E+03   -0.70086E-05   -0.82815E-06 12432   0.151E-01    0.140E-02
DAV:  23    -0.297448145606E+03    0.39844E-05   -0.29876E-06 11952   0.696E-02
   1 F= -.29744815E+03 E0= -.29742394E+03  d E =-.484179E-01
  in kB      32.33406    31.65163    30.33452     0.00000     0.00000     1.85511
  external pressure =       31.44 kB  Pullay stress =        0.00 kB

S2 at 5 GPa, as DFT relaxed it:
Pmma; a 8.229, b 7.958, c 4.384, α 90.0, β 90.0, γ 90.0
Ca 2e 0.750 0.000 0.505
Ni 4h 0.500 0.671 0.500
Ni 4k 0.750 0.662 0.847
Ni 2b 0.500 0.500 0.000
Sn 2f 0.750 0.500 0.356
Sn 4g 0.500 0.177 0.000
Ca has 16 neighbours at 3.08–4.11 Å; Ni has 10 to 12 neighbours at 2.51–3.33 Å; Sn has 10 neighbours at 2.51–3.33 Å.

VASP's OSZICAR for S2 at 5 GPa, and the stress from its OUTCAR, to which the script adds a correction for the finite basis (the Pulay stress):
       N       E                     dE             d eps       ncg     rms          rms(c)
DAV:   1    -0.310449043675E+03   -0.31045E+03   -0.28333E+01 29800   0.144E+02    0.218E+01
DAV:   2    -0.312345997897E+03   -0.18970E+01   -0.92102E+01 25448   0.294E+02    0.405E+01
DAV:   3    -0.302508523395E+03    0.98375E+01   -0.69647E+01 23400   0.240E+02    0.208E+01
DAV:   4    -0.298465642579E+03    0.40429E+01   -0.15997E+01 23122   0.142E+02    0.721E+00
DAV:   5    -0.298766222921E+03   -0.30058E+00   -0.71384E+00 27258   0.968E+01    0.984E+00
DAV:   6    -0.298034608053E+03    0.73161E+00   -0.23507E+00 26044   0.583E+01    0.150E+00
DAV:   7    -0.298093989908E+03   -0.59382E-01   -0.78077E-01 28256   0.263E+01    0.200E+00
DAV:   8    -0.298091979508E+03    0.20104E-02   -0.31591E-01 28104   0.194E+01    0.111E+00
DAV:   9    -0.298093965449E+03   -0.19859E-02   -0.12386E-01 27416   0.105E+01    0.579E-01
DAV:  10    -0.298096423719E+03   -0.24583E-02   -0.35129E-02 28520   0.471E+00    0.615E-01
DAV:  11    -0.298095018293E+03    0.14054E-02   -0.11914E-02 25904   0.303E+00    0.302E-01
DAV:  12    -0.298094695080E+03    0.32321E-03   -0.62586E-03 29648   0.173E+00    0.108E-01
DAV:  13    -0.298094772022E+03   -0.76942E-04   -0.20168E-03 28856   0.876E-01    0.702E-02
DAV:  14    -0.298094750271E+03    0.21751E-04   -0.52223E-04 23872   0.411E-01    0.500E-02
DAV:  15    -0.298094764451E+03   -0.14181E-04   -0.20100E-04 27832   0.317E-01    0.402E-02
DAV:  16    -0.298094750105E+03    0.14346E-04   -0.89844E-05 19544   0.176E-01    0.300E-02
DAV:  17    -0.298094733772E+03    0.16334E-04   -0.46411E-05 15712   0.278E-01    0.939E-03
DAV:  18    -0.298094738377E+03   -0.46059E-05   -0.14286E-05 13256   0.804E-02
   1 F= -.29809474E+03 E0= -.29807221E+03  d E =-.450618E-01
  in kB      28.79222    31.67221    29.62135     0.00000     0.00000     0.00000
  external pressure =       30.03 kB  Pullay stress =        0.00 kB

CaNi4Sn2 at 5 GPa, as DFT relaxed it:
I4/mcm; a 7.507, b 7.507, c 7.697, α 90.0, β 90.0, γ 90.0
Ca 4a 0.000 0.000 0.250
Ni 16l 0.360 0.140 0.334
Sn 8h 0.341 0.159 0.000
Ca has 18 neighbours at 2.97–3.85 Å; Ni has 10 neighbours at 2.46–2.97 Å; Sn has 12 neighbours at 2.49–3.42 Å.

VASP's OSZICAR for CaNi4Sn2 at 5 GPa, and the stress from its OUTCAR, to which the script adds a correction for the finite basis (the Pulay stress):
       N       E                     dE             d eps       ncg     rms          rms(c)
DAV:   1    -0.224543964979E+03   -0.22454E+03   -0.57881E+00 15544   0.282E+01    0.751E+00
DAV:   2    -0.225238275698E+03   -0.69431E+00   -0.96281E+00 14112   0.855E+01    0.105E+01
DAV:   3    -0.223985597345E+03    0.12527E+01   -0.34911E+00 12624   0.585E+01    0.133E+00
DAV:   4    -0.224069523494E+03   -0.83926E-01   -0.70883E-01 15680   0.972E+00    0.937E-01
DAV:   5    -0.224069473618E+03    0.49876E-04   -0.58824E-02 15480   0.439E+00    0.411E-01
DAV:   6    -0.224070072518E+03   -0.59890E-03   -0.10272E-02 15680   0.136E+00    0.888E-02
DAV:   7    -0.224070158048E+03   -0.85529E-04   -0.17462E-03 15400   0.741E-01    0.496E-02
DAV:   8    -0.224070130062E+03    0.27985E-04   -0.44698E-04 15800   0.285E-01    0.271E-02
DAV:   9    -0.224070188576E+03   -0.58514E-04   -0.10166E-04 11896   0.223E-01    0.742E-03
DAV:  10    -0.224070186514E+03    0.20626E-05   -0.19176E-05  7680   0.695E-02
   1 F= -.22407019E+03 E0= -.22405470E+03  d E =-.309810E-01
  in kB      29.97225    29.97225    32.46387    -0.00000     0.00000     0.00000
  external pressure =       30.80 kB  Pullay stress =        0.00 kB

Ni3Sn2 at 5 GPa, as DFT relaxed it:
Pnma; a 6.970, b 5.097, c 8.001, α 90.0, β 90.0, γ 90.0
Ni 4c 0.908 0.750 0.373
Ni 8d 0.233 0.996 0.375
Sn 4c 0.559 0.750 0.405
Sn 4c 0.098 0.750 0.642
Ni has 11 neighbours at 2.44–2.84 Å; Sn has 9 or 10 neighbours at 2.44–3.08 Å.

VASP's OSZICAR for Ni3Sn2 at 5 GPa, and the stress from its OUTCAR, to which the script adds a correction for the finite basis (the Pulay stress):
       N       E                     dE             d eps       ncg     rms          rms(c)
DAV:   1    -0.348341476385E+03   -0.34834E+03   -0.58853E+00 23704   0.873E+01    0.102E+01
DAV:   2    -0.357768509209E+03   -0.94270E+01   -0.21320E+01 17840   0.249E+02    0.390E+01
DAV:   3    -0.347459691968E+03    0.10309E+02   -0.94773E+00 20382   0.143E+02    0.279E+00
DAV:   4    -0.347624343981E+03   -0.16465E+00   -0.17667E+00 23144   0.274E+01    0.190E+00
DAV:   5    -0.347624285421E+03    0.58560E-04   -0.30939E-01 27016   0.107E+01    0.101E+00
DAV:   6    -0.347639992277E+03   -0.15707E-01   -0.12121E-01 27128   0.534E+00    0.118E+00
DAV:   7    -0.347629816456E+03    0.10176E-01   -0.60248E-02 20656   0.919E+00    0.520E-01
DAV:   8    -0.347632720825E+03   -0.29044E-02   -0.26497E-02 26440   0.189E+00    0.345E-01
DAV:   9    -0.347631543135E+03    0.11777E-02   -0.37258E-03 20976   0.162E+00    0.190E-01
DAV:  10    -0.347631530363E+03    0.12771E-04   -0.16493E-03 25552   0.599E-01    0.922E-02
DAV:  11    -0.347631557017E+03   -0.26654E-04   -0.17511E-04 21336   0.297E-01    0.616E-02
DAV:  12    -0.347631560132E+03   -0.31148E-05   -0.82441E-05 18080   0.233E-01    0.151E-02
DAV:  13    -0.347631562285E+03   -0.21534E-05   -0.90367E-06  9208   0.102E-01
   1 F= -.34763156E+03 E0= -.34760453E+03  d E =-.540674E-01
  in kB      36.83825    26.93972    27.24335     0.00000     0.00000     0.00000
  external pressure =       30.34 kB  Pullay stress =        0.00 kB

Ca3Ni6Sn5 at 5 GPa, as DFT relaxed it:
Immm; a 4.242, b 9.553, c 12.051, α 90.0, β 90.0, γ 90.0
Ca 2a 0.000 0.000 0.000
Ca 4i 0.500 0.500 0.809
Ni 4h 0.500 0.681 0.000
Ni 8l 0.000 0.277 0.110
Sn 8l 0.000 0.337 0.327
Sn 2d 0.000 0.500 0.000
Ca has 14 or 15 neighbours at 2.88–3.73 Å; Ni has 10 neighbours at 2.50–3.16 Å; Sn has 10 or 12 neighbours at 2.50–3.35 Å.

VASP's OSZICAR for Ca3Ni6Sn5 at 5 GPa, and the stress from its OUTCAR, to which the script adds a correction for the finite basis (the Pulay stress):
       N       E                     dE             d eps       ncg     rms          rms(c)
DAV:   1    -0.238590901772E+03   -0.23859E+03   -0.79313E+00 32392   0.106E+02    0.154E+01
DAV:   2    -0.254687129107E+03   -0.16096E+02   -0.52324E+01 26544   0.351E+02    0.436E+01
DAV:   3    -0.237529839865E+03    0.17157E+02   -0.24879E+01 25832   0.190E+02    0.105E+01
DAV:   4    -0.236823804813E+03    0.70604E+00   -0.36440E+00 32120   0.481E+01    0.549E+00
DAV:   5    -0.236551273870E+03    0.27253E+00   -0.85154E-01 33608   0.257E+01    0.145E+00
DAV:   6    -0.236559590453E+03   -0.83166E-02   -0.23001E-01 29112   0.109E+01    0.108E+00
DAV:   7    -0.236563429599E+03   -0.38391E-02   -0.17626E-01 33120   0.107E+01    0.115E+00
DAV:   8    -0.236559775534E+03    0.36541E-02   -0.50046E-02 31640   0.932E+00    0.463E-01
DAV:   9    -0.236558442274E+03    0.13333E-02   -0.11215E-02 32024   0.366E+00    0.116E-01
DAV:  10    -0.236559224222E+03   -0.78195E-03   -0.47846E-03 33768   0.140E+00    0.271E-01
DAV:  11    -0.236559242833E+03   -0.18611E-04   -0.11727E-03 28728   0.799E-01    0.251E-01
DAV:  12    -0.236560030634E+03   -0.78780E-03   -0.84695E-04 24352   0.104E+00    0.391E-01
DAV:  13    -0.236559004153E+03    0.10265E-02   -0.23429E-03 29808   0.227E+00    0.705E-02
DAV:  14    -0.236558968427E+03    0.35726E-04   -0.76705E-04 29496   0.403E-01    0.572E-02
DAV:  15    -0.236558892543E+03    0.75884E-04   -0.91616E-05 21312   0.181E-01    0.374E-02
DAV:  16    -0.236558844631E+03    0.47911E-04   -0.63834E-05 18928   0.145E-01    0.177E-02
DAV:  17    -0.236558829479E+03    0.15153E-04   -0.47254E-05 19624   0.155E-01    0.963E-03
DAV:  18    -0.236558850483E+03   -0.21004E-04   -0.56781E-06 12784   0.753E-02    0.811E-03
DAV:  19    -0.236558860472E+03   -0.99896E-05   -0.45499E-06 12520   0.519E-02    0.693E-03
DAV:  20    -0.236558857422E+03    0.30498E-05   -0.20398E-06 12144   0.484E-02
   1 F= -.23655886E+03 E0= -.23653898E+03  d E =-.397597E-01
  in kB      40.34863    36.30133    38.07897     0.00000     0.00000     0.00000
  external pressure =       38.24 kB  Pullay stress =        0.00 kB
